# A search for the first reaction for F2-1: Sn4B6Pb5O18

Its self-consistent runs, the preliminary ones and those for corrections included. Energies and band edges depend on the cutoff and k-points, and different programs and functionals share no zero
| Program | Functional | Cutoff (eV) | Cell | Å³/atom | k-points | Energy (eV) | Pressure (GPa) | Largest force (eV/Å) |
| --- | --- | --- | --- | --- | --- | --- | --- | --- |
| VASP | r2scan+rvv10 (spin) | 500 | Sn2O4 | 12.091 | 15 | −83.33456 |  | 0.0493 |
| VASP | r2scan+rvv10 | 600 | Sn2O4 | 12.034 | 12 | −83.33603 | −0.226 | 0.0032 |
| VASP | r2scan+rvv10 | 600 | Sn2O4 | 12.034 | 42 | −83.34061 | −0.148 | 0.0051 |
| VASP | r2scan+rvv10 (spin) | 500 | B8Pb2O14 | 8.556 | 12 | −309.50372 |  | 0.0925 |
| VASP | r2scan+rvv10 | 600 | B8Pb2O14 | 8.488 | 8 | −309.50753 | 0.022 | 0.0172 |
| VASP | r2scan+rvv10 | 600 | B8Pb2O14 | 8.488 | 27 | −309.50671 | 0.007 | 0.0167 |
| VASP | r2scan+rvv10 | 600 | O1H2 | 650.000 | 1 | −15.06426 | −0.002 | 0.0012 |
| VASP | r2scan+rvv10 | 600 | O1H2 | 650.000 | 1 | −15.06427 | −0.002 | 0.0012 |
| VASP | r2scan+rvv10 (spin) | 500 | H24O12 | 7.553 | 6 | −189.25167 |  | 0.1471 |
| VASP | r2scan+rvv10 | 600 | H24O12 | 7.623 | 6 | −189.36414 | 0.038 | 0.0126 |
| VASP | r2scan+rvv10 | 600 | H24O12 | 7.623 | 16 | −189.36403 | −0.232 | 0.0126 |
| VASP | r2scan+rvv10 (spin) | 500 | H24O12 | 7.799 | 6 | −189.14530 |  | 0.1302 |
| VASP | r2scan+rvv10 | 600 | H24O12 | 7.701 | 6 | −189.29031 | 0.011 | 0.0062 |
| VASP | r2scan+rvv10 | 600 | H24O12 | 7.701 | 18 | −189.29003 | −0.193 | 0.0065 |
| VASP | r2scan+rvv10 (spin) | 500 | H8O4 | 6.227 | 12 | −63.04217 |  | 0.1829 |
| VASP | r2scan+rvv10 | 600 | H8O4 | 6.064 | 12 | −63.09340 | 0.126 | 0.0226 |
| VASP | r2scan+rvv10 | 600 | H8O4 | 6.064 | 40 | −63.09294 | −0.169 | 0.0225 |
| VASP | r2scan+rvv10 (spin) | 500 | Sn12O24 | 12.013 | 6 | −499.65001 |  | 0.0407 |
| VASP | r2scan+rvv10 | 600 | Sn12O24 | 11.934 | 6 | −499.66321 | 0.077 | 0.0116 |
| VASP | r2scan+rvv10 | 600 | Sn12O24 | 11.934 | 18 | −499.67824 | 0.048 | 0.0099 |
| VASP | r2scan+rvv10 (spin) | 500 | B6H18O18 | 8.833 | 6 | −277.35683 |  | 0.1524 |
| VASP | r2scan+rvv10 | 600 | B6H18O18 | 8.682 | 4 | −277.49229 | 0.014 | 0.0195 |
| VASP | r2scan+rvv10 | 600 | B6H18O18 | 8.682 | 16 | −277.49262 | −0.126 | 0.0187 |
